# HSE06 under pressure for S13: RbCu2BO3

Its self-consistent runs, the preliminary ones and those for corrections included. Energies and band edges depend on the cutoff and k-points, and different programs and functionals share no zero. A gap that is reported also takes in k-points off these meshes
| Program | Functional | Cutoff (eV) | Cell | Å³/atom | k-points | Energy (eV) | Band edges on its mesh (eV) | Pressure (GPa) | Largest force (eV/Å) |
| --- | --- | --- | --- | --- | --- | --- | --- | --- | --- |
| Our DFT code | r2scan+rvv10 | 500 | Rb4Cu8B4O12 | 16.562 | 28 | −73603.48212 | 5.5220 7.6887 | −0.146 | 0.0017 |
| Our DFT code | r2scan+rvv10 | 500 | Rb4Cu8B4O12 | 16.729 | 28 | −73603.47231 | 5.4307 7.5691 | −0.426 | 0.0019 |
| Our DFT code | r2scan+rvv10 | 500 | Rb4Cu8B4O12 | 16.729 | 28 | −73603.46560 | 5.4389 7.5610 | −0.592 | 0.0020 |
| Our DFT code | r2scan+rvv10 | 500 | Rb4Cu8B4O12 | 16.729 | 28 | −73603.47486 | 5.4259 7.5874 | −0.316 | 0.0019 |
| Our DFT code | r2scan+rvv10 | 500 | Rb4Cu8B4O12 | 16.562 | 28 | −73603.47560 | 5.5252 7.6652 | −0.246 | 0.0023 |
| Our DFT code | r2scan+rvv10 | 500 | Rb4Cu8B4O12 | 16.234 | 28 | −73603.47733 | 5.7170 7.9081 | 0.289 | 0.0008 |
| Our DFT code | r2scan+rvv10 | 500 | Rb4Cu8B4O12 | 16.897 | 28 | −73603.46283 | 5.3330 7.4749 | −0.526 | 0.0012 |
| Our DFT code | r2scan+rvv10 | 500 | Rb4Cu8B4O12 | 16.234 | 28 | −73603.47738 | 5.7166 7.9081 | 0.295 | 0.0006 |
| Our DFT code | r2scan+rvv10 | 500 | Rb4Cu8B4O12 | 16.897 | 28 | −73603.46281 | 5.3334 7.4749 | −0.532 | 0.0011 |
| Our DFT code | hse06 | 500 | Rb4Cu8B4O12 | 16.562 | 8 | −73514.65775 | 4.8252 8.2168 |  |  |
| Our DFT code | r2scan+rvv10 | 500 | Rb4Cu8B4O12 | 16.234 | 10 | −73603.47728 | 5.7166 7.9081 |  |  |
| Our DFT code | r2scan+rvv10 | 500 | Rb4Cu8B4O12 | 16.562 | 10 | −73603.48218 | 5.5220 7.6887 |  |  |
| Our DFT code | r2scan+rvv10 | 500 | Rb4Cu8B4O12 | 16.897 | 10 | −73603.46271 | 5.3334 7.4749 |  |  |
| Our DFT code | hse06 | 500 | Rb4Cu8B4O12 | 16.234 | 8 | −73514.53082 | 5.0188 8.4408 |  |  |
| Our DFT code | hse06 | 500 | Rb4Cu8B4O12 | 16.562 | 8 | −73514.65836 | 4.8276 8.2204 |  |  |
| Our DFT code | hse06 | 500 | Rb4Cu8B4O12 | 16.897 | 8 | −73514.75998 | 4.6421 8.0057 |  |  |
